# Molecular dynamics: survival, melting and thermal motion: KAsPo3, polymorph S8

The nominal charges in KAsPo3 are K +1, As +5 and Po -2.

Heating polymorph S8 at 20 K/ps and zero pressure in the learned potential PET-MAD (120 atoms, classical nuclei, and no surface, so a crystal superheats); ± is the standard error over runs, or half the step between readings if larger; the potential learned r²SCAN, without spin–orbit coupling
run   mean order stays under 0.25 (K)  all atoms flow (K)  run ended (K)
1     1035                             1035                1234, flowing
2     955                              995                 1154, flowing
3     1035                             1074                1273, flowing
mean  1008 ± 27                        1035 ± 23

The melt less the crystal, both at 760 K; ± is from five blocks of 4 ps in all, doubled for their correlation, and leaves out slower swings of the melt, which may not have settled in so short a run
enthalpy, the heat of melting (meV/atom)  86 ± 11
change of volume (Å³/atom)                1.77 ± 0.36

A slab of the crystal beside its melt, which began as a third of the box, 20 ps at each temperature after 2 ps of settling; the rise is between the run's first and last 3 ps, so it misses what melted sooner and can be small where the slab has gone; ± is from the enthalpy's scatter, allowing for its correlation; only growth shows that a run is below the melting point, since a slab can stand this long above it
T (K)  enthalpy's rise (% of the heat of melting)  slab's atoms still in place, steadiest element (%)  melt on the lattice (%)
600    -16 ± 5                                     96                                                  2 to 5
680    -1 ± 5                                      77                                                  2 to 0
750    8 ± 4                                       48                                                  2 to 3
830    38 ± 5                                      19                                                  1 to 1
900    22 ± 6                                      4                                                   2 to 0
980    32 ± 7                                      4                                                   3 to 4

Fixed temperatures, 25 ps each; ± is from five blocks, taken 1.5 times for their correlation; the enthalpy is from the crystal at rest; order is 1 at rest, and falls to 0 in a liquid but also where whole layers slide or groups turn; moves are over the last 20 ps, after settling; relaxed is the last frame at 0 K against the start
T set (K)  found (K)  enthalpy (meV/atom)  V (Å³/atom)     mean order  elements' order  atoms beyond 2 Å, 6 Å (%)  relaxed (meV/atom)
300        304        79.6 ± 2.5           40.128 ± 0.114  0.93        0.90 to 0.97     0, 0                       0.0
400        397        106.2 ± 3.3          40.809 ± 0.167  0.90        0.85 to 0.97     0, 0                       -3.4
500        506        138.8 ± 4.4          40.931 ± 0.186  0.86        0.79 to 0.94     0, 0                       0.0
600        587        159.1 ± 3.6          41.078 ± 0.230  0.78        0.68 to 0.92     0, 0                       -3.4
700        707        203.7 ± 5.6          42.198 ± 0.418  0.72        0.60 to 0.86     0, 0                       -3.4

Straight lines through the runs set at 300 and 400 K, against the temperatures found; within that range the frame from 400 K relaxes to 3.4 meV per atom below that from 300 K
volume expansion (10⁻⁶/K)  181 ± 53
heat capacity (k/atom)     3.31 ± 0.51

Motion with no defects put in: the thermal factor B at 300 K, which is 8π² times an atom's variance along one direction, among those that kept to one site; and the moves from start to end of 20 ps at 700 K; D is an upper limit where under two atoms went 6 Å
element  B (Å²)       atoms in B  atoms beyond 2 Å  beyond 6 Å  D (cm²/s)
K        5.11 ± 0.38  24          0 of 24           0           not resolved
As       1.89 ± 0.12  24          0 of 24           0           not resolved
Po       2.12 ± 0.08  72          0 of 72           0           not resolved

Wall time and hardware
Molecular dynamics (heating) in PET-MAD, 120 atoms, 59010 configurations: 8617 s on 16 CPU cores
Molecular dynamics (beside the melt) in PET-MAD, 120 to 360 atoms, 52330 configurations: 8105 s on 60 CPU cores
Molecular dynamics (fixed temperatures) in PET-MAD, 120 atoms, 42020 configurations: 7255 s on 16 CPU cores
